# A swap for ReMo5: BaReMo5

Its self-consistent runs, the preliminary ones and those for corrections included. Energies and band edges depend on the cutoff and k-points, and different programs and functionals share no zero
| Program | Functional | Cutoff (eV) | Cell | Å³/atom | k-points | Energy (eV) | Pressure (GPa) | Largest force (eV/Å) |
| --- | --- | --- | --- | --- | --- | --- | --- | --- |
| Our DFT code | r2scan+rvv10 | 500 | Mo20Re4 | 15.393 | 12 | −142835.07121 | −0.298 | 0.0509 |
| Our DFT code | r2scan+rvv10 | 500 | Mo20Re4 | 15.373 | 26 | −142834.88818 | −0.016 | 0.0094 |
| Our DFT code | r2scan+rvv10 | 500 | Mo20Re4 | 15.373 | 60 | −142834.89823 | 0.185 | 0.0202 |
| Our DFT code | r2scan+rvv10 | 500 | Mo80Re16 | 15.373 | 7 | −571339.60081 | −0.013 | 0.0031 |
| Our DFT code | r2scan+rvv10 (spin) | 500 | Mo80Re16 | 15.373 | 7 | −571339.60081 | −0.013 | 0.0031 |
| Our DFT code | r2scan+rvv10 | 500 | Mo80Re16 | 15.373 | 6 | −571339.59229 | −0.015 | 0.0040 |
| Our DFT code | r2scan+rvv10 (spin) | 500 | Mo80Re16 | 15.373 | 6 | −571339.59229 | −0.015 | 0.0040 |
| Our DFT code | r2scan+rvv10 | 500 | Mo80Re16 | 15.373 | 7 | −571339.57270 | −0.010 | 0.0043 |
| Our DFT code | r2scan+rvv10 (spin) | 500 | Mo80Re16 | 15.373 | 7 | −571339.57270 | −0.010 | 0.0042 |
| Our DFT code | r2scan+rvv10 | 500 | Mo20Re4 | 15.373 | 144 | −142834.90560 | 0.129 | 0.0115 |
| Our DFT code | r2scan+rvv10 | 500 | Mo20Re4 | 15.373 | 36 | −142834.92604 |  |  |
| Our DFT code | r2scan+rvv10 | 500 | Mo20Re4 | 15.373 | 20 | −142834.90362 | −0.011 | 0.0327 |
| Our DFT code | r2scan+rvv10 | 500 | Mo80Re16 | 15.373 | 62 | −571339.60764 | 0.132 | 0.0338 |
| Our DFT code | r2scan+rvv10 | 500 | Mo80Re16 | 15.373 | 39 | −571339.59605 | 0.131 | 0.0311 |
| Our DFT code | r2scan+rvv10 | 500 | Mo80Re16 | 15.373 | 62 | −571339.57701 | 0.134 | 0.0314 |
| Our DFT code | r2scan+rvv10 | 500 | Mo80Re16 | 15.373 | 7 | −571339.61557 | −0.012 | 0.0028 |
